# A search for the first reaction for Eu: Yb8Sm4Eu15

Its self-consistent runs, the preliminary ones and those for corrections included. Energies and band edges depend on the program, functional, cutoff and k-points. VASP's pressures are less well converged than its energies
| Program | Functional | Cutoff (eV) | Cell | Å³/atom | k-points | Energy (eV) | Pressure (GPa) | Largest force (eV/Å) |
| --- | --- | --- | --- | --- | --- | --- | --- | --- |
| VASP | r2scan+rvv10 (spin) | 500 | Al10O16 | 9.125 | 8 | −240.58110 |  | 0.3450 |
| VASP | r2scan+rvv10 (spin) | 600 | Al10O16 | 9.067 | 8 | −240.60409 | 0.070 | 0.0062 |
| VASP | r2scan+rvv10 | 500 | Al10O16 | 9.067 | 10 | −240.20854 |  | 0.4591 |
| VASP | r2scan+rvv10 (spin) | 500 | Al10O16 | 9.067 | 10 | −240.61187 |  | 0.0062 |
| VASP | r2scan+rvv10 (spin) | 500 | Al10O16 | 9.067 | 10 | −240.59540 |  | 0.0713 |
| VASP | r2scan+rvv10 (spin) | 500 | Al10O16 | 9.067 | 18 | −240.59589 |  | 0.0715 |
| VASP | r2scan+rvv10 (spin) | 600 | Al10O16 | 9.067 | 24 | −240.60616 | 0.078 | 0.0064 |
| VASP | r2scan+rvv10 (spin) | 500 | Al4O6 | 8.514 | 13 | −95.09788 |  | 0.0292 |
| VASP | r2scan+rvv10 | 600 | Al4O6 | 8.441 | 10 | −95.10422 | 0.030 | 0.0027 |
| VASP | r2scan+rvv10 | 600 | Al4O6 | 8.441 | 32 | −95.10554 | 0.064 | 0.0028 |
| VASP | r2scan+rvv10 (spin) | 500 | Al4O6 | 9.364 | 20 | −94.79500 |  | 0.0631 |
| VASP | r2scan+rvv10 | 600 | Al4O6 | 9.300 | 13 | −94.79479 | 0.026 | 0.0050 |
| VASP | r2scan+rvv10 | 600 | Al4O6 | 9.300 | 69 | −94.79678 | 0.013 | 0.0050 |
| VASP | r2scan+rvv10 (spin) | 500 | Al16O24 | 8.998 | 8 | −379.15759 |  | 0.0680 |
| VASP | r2scan+rvv10 | 600 | Al16O24 | 8.921 | 6 | −379.18509 | −0.020 | 0.0148 |
| VASP | r2scan+rvv10 | 600 | Al16O24 | 8.921 | 18 | −379.18873 | 0.034 | 0.0150 |
| VASP | r2scan+rvv10 (spin) | 500 | Eu1O1 | 15.911 | 10 | −50.95760 |  | 0.0000 |
| VASP | r2scan+rvv10 (spin) | 600 | Eu1O1 | 15.782 | 29 | −50.96877 | −0.071 | 0.0000 |
| VASP | r2scan+rvv10 (spin) | 500 | Eu2O2 | 15.782 | 32 | −101.82188 |  | 0.0000 |
| VASP | r2scan+rvv10 (spin) | 500 | Eu1O1 | 15.782 | 22 | −50.95423 |  | 0.0000 |
| VASP | r2scan+rvv10 (spin) | 500 | Eu2O2 | 15.782 | 35 | −101.80615 |  | 0.0000 |
| VASP | r2scan+rvv10 (spin) | 500 | Eu1O1 | 15.782 | 29 | −50.95455 |  | 0.0000 |
| VASP | r2scan+rvv10 (spin) | 500 | Eu4O4 | 15.782 | 21 | −203.59607 |  | 0.0000 |
| VASP | r2scan+rvv10 (spin) | 500 | Eu4O4 | 15.782 | 24 | −203.73486 |  | 0.1062 |
| VASP | r2scan+rvv10 (spin) | 600 | Eu1O1 | 15.782 | 120 | −50.96884 | −0.204 | 0.0000 |
| VASP | r2scan+rvv10 (spin) | 500 | Eu2 | 42.290 | 18 | −77.83093 |  | 0.0816 |
| VASP | r2scan+rvv10 (spin) | 600 | Eu2 | 40.811 | 55 | −77.88333 | 0.049 | 0.0013 |
| VASP | r2scan+rvv10 (spin) | 500 | Eu2 | 40.811 | 98 | −77.67028 |  | 0.0051 |
| VASP | r2scan+rvv10 (spin) | 500 | Eu2 | 40.811 | 98 | −77.85205 |  | 0.0019 |
| VASP | r2scan+rvv10 (spin) | 500 | Eu4 | 40.811 | 78 | −155.45088 |  | 0.1411 |
| VASP | r2scan+rvv10 (spin) | 500 | Eu4 | 40.811 | 78 | −155.17650 |  | 0.1297 |
| VASP | r2scan+rvv10 (spin) | 500 | Eu4 | 40.811 | 73 | −155.68359 |  | 0.3041 |
| VASP | r2scan+rvv10 (spin) | 500 | Eu4 | 40.811 | 122 | −155.25104 |  | 0.2563 |
| VASP | r2scan+rvv10 (spin) | 600 | Eu4 | 40.545 | 18 | −155.80140 | −0.014 | 0.0038 |
| VASP | r2scan+rvv10 (spin) | 600 | Eu4 | 40.545 | 195 | −155.79493 | −0.072 | 0.0064 |
| VASP | r2scan+rvv10 (spin) | 500 | Eu4 | 42.185 | 10 | −155.66632 |  | 0.0000 |
| VASP | r2scan+rvv10 (spin) | 600 | Eu4 | 40.761 | 14 | −155.68299 | 0.015 | 0.0000 |
| VASP | r2scan+rvv10 (spin) | 500 | Eu4 | 40.761 | 20 | −155.41809 |  | 0.0000 |
| VASP | r2scan+rvv10 (spin) | 500 | Eu4 | 40.761 | 20 | −155.64191 |  | 0.0000 |
| VASP | r2scan+rvv10 (spin) | 500 | Eu8 | 40.761 | 26 | −310.96323 |  | 0.1400 |
| VASP | r2scan+rvv10 (spin) | 500 | Eu8 | 40.761 | 26 | −310.20944 |  | 0.0912 |
| VASP | r2scan+rvv10 (spin) | 500 | Eu4 | 40.761 | 20 | −155.65681 |  | 0.2921 |
| VASP | r2scan+rvv10 (spin) | 600 | Eu4 | 40.612 | 14 | −155.78002 | −0.144 | 0.0005 |
| VASP | r2scan+rvv10 (spin) | 600 | Eu4 | 40.612 | 72 | −155.76452 | −0.185 | 0.0116 |
